# Phonons of S53 in DFT: NiH2BrN

Calculated with VASP (r²SCAN+rVV10) and phonopy.

## The displacements

| Run | Atom | Displacement (Å) | Energy above the undisplaced cell (meV) | Restoring force over displacement (eV/Å²) | Electronic steps |
| --- | --- | --- | --- | --- | --- |
| 1 | H 1 | 0.0000 −0.0147 −0.0136 | 6.02 | 29.525 | 20 |
| 2 | H 1 | −0.0000 0.0147 −0.0136 | 1.22 | 6.426 | 21 |
| 3 | N 33 | 0.0000 −0.0147 −0.0136 | 8.35 | 41.657 | 23 |
| 4 | Ni 49 | −0.0086 −0.0086 −0.0159 | 1.79 | 8.389 | 21 |
| 5 | Br 65 | 0.0000 −0.0147 −0.0136 | 0.84 | 4.162 | 25 |
| 6 | Br 69 | 0.0000 −0.0147 −0.0136 | 0.62 | 3.744 | 24 |
| 7 | H 1 | −0.0000 0.0147 0.0136 | 6.36 | 32.329 | 23 |
| 8 | H 1 | 0.0000 −0.0147 0.0136 | 1.30 | 6.069 | 20 |
| 9 | N 33 | −0.0000 0.0147 0.0136 | 8.89 | 44.561 | 20 |
| 10 | Ni 49 | 0.0086 0.0086 0.0159 | 1.52 | 7.939 | 21 |
| 11 | Br 65 | −0.0000 0.0147 0.0136 | 0.82 | 4.054 | 21 |
| 12 | Br 69 | −0.0000 0.0147 0.0136 | 0.86 | 3.607 | 23 |

## The run that the report quotes

```
DAV:  14    -0.689870109264E+03    0.27882E-02   -0.70802E-02 19095   0.267E+00    0.344E-01
DAV:  15    -0.689872948211E+03   -0.28389E-02   -0.11285E-02 19275   0.144E+00    0.200E-01
DAV:  16    -0.689874472068E+03   -0.15239E-02   -0.27452E-03 21360   0.659E-01    0.940E-02
DAV:  17    -0.689874574017E+03   -0.10195E-03   -0.74103E-04 21600   0.283E-01    0.584E-02
DAV:  18    -0.689874470054E+03    0.10396E-03   -0.16791E-04 19680   0.202E-01    0.211E-02
DAV:  19    -0.689874448641E+03    0.21413E-04   -0.37246E-05 17940   0.102E-01    0.117E-02
DAV:  20    -0.689874448554E+03    0.87326E-07   -0.79065E-06 11640   0.498E-02
   1 F= -.68987445E+03 E0= -.68987445E+03  d E =-.485459E-14  mag=    31.9996
```

```
  FREE ENERGIE OF THE ION-ELECTRON SYSTEM (eV)
  ---------------------------------------------------
  free  energy   TOTEN  =      -689.87444855 eV

  energy  without entropy=     -689.87444855  energy(sigma->0) =     -689.87444855
 POSITION                                       TOTAL-FORCE (eV/Angst)
 -----------------------------------------------------------------------------------
     -6.43992      1.66892     -8.32011         0.002633      0.002715     -0.001587
     -2.38550     -2.38550     -4.55982         0.002955      0.002015     -0.001124
     -6.43992      1.66892    -15.84070         0.002555      0.002744     -0.001511
     -2.38550     -2.38550    -12.08040         0.002742      0.001850     -0.001871
     -6.43992     -6.43992    -14.24165         0.002910      0.003090      0.001341
     -2.38550      5.72334    -10.48135         0.002996      0.001882      0.001185
     -6.43992      1.66892    -14.24165         0.002488      0.002741      0.001476
     -2.38550     -2.38550    -10.48135         0.001311      0.005223      0.002494
     -5.72334     -2.38550    -18.00194        -0.002650      0.002606      0.001609
     -1.66892      1.66892     -6.72106        -0.002769      0.002718      0.001379
     -5.72334     -2.38550    -10.48135        -0.002899      0.002569      0.001511
     -1.66892      1.66892    -14.24165        -0.001962      0.002373      0.000426
     -5.72334     -5.72334    -12.08040        -0.001904     -0.003339     -0.001371
     -1.66892      6.43992     -8.32011        -0.002592     -0.002878     -0.001621
     -5.72334      2.38550    -12.08040        -0.002615     -0.002379     -0.001456
     -1.66892     -1.66892     -8.32011        -0.002419     -0.002568     -0.001337
     -2.38550      2.38550    -10.48135        -0.312127      0.332388      0.539325
     -6.43992     -1.66892    -14.24165         0.002101     -0.002759      0.001383
     -2.38550     -5.72334    -10.48135         0.002623     -0.002604      0.001438
     -6.43992      6.43992    -14.24165         0.003356     -0.003202      0.001317
     -5.72334      2.38550    -18.00194        -0.005393     -0.001864      0.002010
     -1.66892     -1.66892    -14.24165        -0.002743     -0.002941      0.001207
     -5.72334      2.38550    -10.48135        -0.002516     -0.002404      0.001524
     -1.66892     -1.66892     -6.72106        -0.002624     -0.002735      0.001518
     -2.38550      2.38550    -12.08040         0.068815     -0.037052      0.194620
     -6.43992     -1.66892    -15.84070         0.002595     -0.002445     -0.001527
     -2.38550      2.38550     -4.55982         0.002679     -0.002639     -0.001496
     -6.43992     -1.66892     -8.32011         0.002405     -0.003095     -0.001584
     -5.72334      5.72334    -12.08040        -0.002503      0.002424     -0.001499
     -1.66892      1.66892     -8.32011        -0.002516      0.002995     -0.001801
     -5.72334     -2.38550    -12.08040        -0.002754      0.002421     -0.001485
     -1.66892     -6.43992     -8.32011        -0.002299      0.002270     -0.001322
     -1.93977      1.95444    -11.26728         0.235868     -0.470849     -0.802098
     -5.99419     -2.11465    -15.04117         0.000005      0.001599      0.000999
     -1.93977      1.93977     -3.76029        -0.000588      0.000676      0.000087
     -5.99419     -2.11465     -7.52059        -0.000398      0.002055      0.000507
     -5.99419      2.11465     -7.52059        -0.000906     -0.001390      0.000210
     -1.93977     -1.93977     -3.76029        -0.000763      0.001137     -0.000099
     -5.99419      2.11465    -15.04117         0.000203     -0.001315      0.000164
     -1.93977     -1.93977    -11.28088         0.001397     -0.000178     -0.008899
     -6.16907     -1.93977    -18.80146        -0.000182     -0.000461     -0.000613
     -2.11465      2.11465     -7.52059         0.000445     -0.000848     -0.000005
     -6.16907     -1.93977    -11.28088         0.001345     -0.000100     -0.000413
     -2.11465     -5.99419     -7.52059        -0.000260     -0.000275      0.000457
     -6.16907      1.93977    -18.80146        -0.001392     -0.006751     -0.009169
     -2.11465      5.99419     -7.52059         0.000546      0.001396      0.000665
     -6.16907      1.93977    -11.28088         0.000675      0.000315     -0.000160
     -2.11465     -2.11465     -7.52059         0.000401      0.000409     -0.000289
     -0.00000      2.13910    -11.28088        -0.002214      0.033749      0.031913
     -4.05442     -1.91532    -15.04117         0.000083      0.006606     -0.002316
     -0.00000      2.13910     -3.76029        -0.000074      0.009127     -0.000023
     -4.05442     -1.91532     -7.52059        -0.000375      0.008981      0.000664
     -4.05442      1.91532     -7.52059         0.000519     -0.008633     -0.000005
      0.00000     -2.13910     -3.76029        -0.001076     -0.010521      0.000968
     -4.05442      1.91532    -15.04117        -0.001032     -0.008571     -0.001172
      0.00000     -2.13910    -11.28088         0.001152     -0.009953      0.001504
     -5.96974     -0.00000    -18.80146         0.011432      0.000642      0.001343
     -1.91532      4.05442     -7.52059         0.010112     -0.000630     -0.001900
     -5.96974     -0.00000    -11.28088         0.008113     -0.000050      0.000858
     -1.91532     -4.05442     -7.52059         0.009874      0.000906      0.000440
     -6.19352     -4.05442    -15.04117        -0.008997      0.000396     -0.000080
     -2.13910      0.00000     -3.76029        -0.008950     -0.000776      0.000102
     -6.19352      4.05442    -15.04117        -0.011389      0.000805     -0.001336
     -2.13910      0.00000    -11.28088         0.005711      0.129989      0.031836
     -4.05442      0.00000     -5.64044        -0.000040     -0.000171     -0.000327
     -0.00000      4.05442     -9.40073         0.008258      0.006854      0.008019
     -4.05442      0.00000    -13.16103         0.008671      0.005914      0.007809
      0.00000     -4.05442     -9.40073        -0.000112     -0.000066     -0.000425
     -0.00000      0.00000     -9.50193         0.001266     -0.004869     -0.011523
     -4.05442     -4.05442    -13.26222        -0.000082      0.000143     -0.011654
      0.00000     -0.00000     -1.98134        -0.000001      0.000287     -0.011610
     -4.05442      4.05442    -13.26222        -0.001258      0.000392     -0.014120
      0.00000     -4.05442     -5.64044         0.000822     -0.000486     -0.002533
     -4.05442      0.00000    -16.92132        -0.000269      0.000058      0.000404
     -0.00000      4.05442     -5.64044        -0.000323      0.000538      0.000217
     -4.05442      0.00000     -9.40073         0.001043     -0.000808     -0.002288
      0.00000     -0.00000    -13.05983        -0.014185      0.011126      0.021339
     -4.05442      4.05442     -9.29954        -0.003971      0.003435      0.015789
      0.00000      0.00000     -5.53924         0.000478      0.000302      0.011859
     -4.05442     -4.05442     -9.29954         0.000535     -0.000255      0.011733
 -----------------------------------------------------------------------------------
    total drift:                                0.000023     -0.001580      0.000121
```

## Frequencies at the wave vectors that the supercell holds, in THz

(0.250, 0.250, 0.250): 1.64 1.71 1.94 1.94 2.05 2.22 2.22 2.62 2.76 2.76 2.95 3.38 3.42 3.42 3.65 3.65 3.70 3.98 4.06 4.42 4.50 5.14 5.26 5.26 5.72 6.08 6.08 6.61 14.41 14.41 14.67 14.99 16.51 16.51 16.76 16.76 16.98 17.56 17.56 18.35 23.80 24.44 24.44 24.66 26.27 26.66 26.71 26.71 47.01 47.14 47.14 47.31 102.51 102.51 102.55 102.55 104.34 104.34 104.35 104.45

(0.500, 0.500, 0.500): 2.25 2.25 2.29 2.29 2.38 2.47 2.71 2.71 2.91 2.91 3.38 3.40 3.53 3.53 3.59 3.59 3.69 3.93 4.22 4.29 4.31 4.75 4.75 5.27 5.27 5.29 6.07 7.80 14.38 14.38 14.93 14.95 16.29 16.54 16.60 16.60 16.89 16.89 17.57 18.94 22.93 24.40 24.71 24.71 26.00 26.35 26.35 27.81 46.05 46.55 48.00 48.00 102.49 102.49 102.51 102.65 104.34 104.36 104.36 104.40

Further known sources of error: the electrons' incomplete convergence; the phonons' missing dipole–dipole term.
